# A search for the first reaction for F1-1: BaCaPb4Br2O5

Its self-consistent runs, the preliminary ones and those for corrections included. Energies and band edges depend on the cutoff and k-points, and different programs and functionals share no zero
| Program | Functional | Cutoff (eV) | Cell | Å³/atom | k-points | Energy (eV) | Pressure (GPa) | Largest force (eV/Å) |
| --- | --- | --- | --- | --- | --- | --- | --- | --- |
| VASP | r2scan+rvv10 (spin) | 500 | Ca1O1 | 13.799 | 16 | −24.02246 |  | 0.0000 |
| VASP | r2scan+rvv10 | 600 | Ca1O1 | 13.624 | 10 | −24.03012 | 0.025 | 0.0000 |
| VASP | r2scan+rvv10 | 600 | Ca1O1 | 13.624 | 35 | −24.03063 | 0.027 | 0.0000 |
| VASP | r2scan+rvv10 (spin) | 500 | Pb2O2 | 21.230 | 15 | −127.69111 |  | 0.1246 |
| VASP | r2scan+rvv10 | 600 | Pb2O2 | 19.862 | 9 | −127.71699 | 0.053 | 0.0000 |
| VASP | r2scan+rvv10 | 600 | Pb2O2 | 19.862 | 39 | −127.71954 | 0.024 | 0.0107 |
| VASP | r2scan+rvv10 (spin) | 500 | Ba8Br12O2 | 33.883 | 4 | −446.03759 |  | 0.0298 |
| VASP | r2scan+rvv10 | 600 | Ba8Br12O2 | 33.075 | 4 | −446.09392 | 0.010 | 0.0030 |
| VASP | r2scan+rvv10 | 600 | Ba8Br12O2 | 33.075 | 9 | −446.09965 | 0.012 | 0.0045 |
| VASP | r2scan+rvv10 (spin) | 500 | Pb26Br12O20 | 25.391 | 4 | −1789.74697 |  | 0.0701 |
| VASP | r2scan+rvv10 | 600 | Pb26Br12O20 | 23.958 | 3 | −1790.13455 | 0.042 | 0.0099 |
| VASP | r2scan+rvv10 | 600 | Pb26Br12O20 | 23.958 | 6 | −1790.12357 | 0.028 | 0.0126 |
| VASP | r2scan+rvv10 (spin) | 500 | F4 | 16.223 | 26 | −11.47967 |  | 0.2208 |
| VASP | r2scan+rvv10 | 600 | F4 | 12.840 | 18 | −11.53380 | 0.093 | 0.0359 |
| VASP | r2scan+rvv10 | 600 | F4 | 13.052 | 21 | −11.53625 | −0.015 | 0.0032 |
| VASP | r2scan+rvv10 | 600 | F4 | 13.052 | 105 | −11.53614 | −0.110 | 0.0033 |
| VASP | r2scan+rvv10 (spin) | 500 | Mg2F4 | 10.788 | 20 | −42.61829 |  | 0.0567 |
| VASP | r2scan+rvv10 | 600 | Mg2F4 | 10.663 | 16 | −42.62235 | −0.072 | 0.0026 |
| VASP | r2scan+rvv10 | 600 | Mg2F4 | 10.663 | 63 | −42.62247 | −0.071 | 0.0030 |
| VASP | r2scan+rvv10 (spin) | 500 | Mg2F4 | 10.794 | 15 | −42.63151 |  | 0.0286 |
| VASP | r2scan+rvv10 | 600 | Mg2F4 | 10.663 | 12 | −42.62252 | −0.068 | 0.0003 |
| VASP | r2scan+rvv10 | 600 | Mg2F4 | 10.663 | 42 | −42.62253 | −0.066 | 0.0005 |
| VASP | r2scan+rvv10 (spin) | 500 | Mg4F8 | 10.657 | 12 | −85.18951 |  | 0.0199 |
| VASP | r2scan+rvv10 | 600 | Mg4F8 | 10.514 | 12 | −85.16950 | −0.092 | 0.0021 |
| VASP | r2scan+rvv10 | 600 | Mg4F8 | 10.514 | 39 | −85.16970 | −0.090 | 0.0026 |
| VASP | r2scan+rvv10 (spin) | 500 | Ca1F2 | 13.533 | 10 | −30.16720 |  | 0.0000 |
| VASP | r2scan+rvv10 | 600 | Ca1F2 | 13.219 | 8 | −30.17696 | 0.033 | 0.0000 |
| VASP | r2scan+rvv10 | 600 | Ca1F2 | 13.219 | 29 | −30.17707 | 0.015 | 0.0000 |
| VASP | r2scan+rvv10 (spin) | 500 | Mg1O1 | 9.263 | 16 | −15.89598 |  | 0.0000 |
| VASP | r2scan+rvv10 | 600 | Mg1O1 | 9.173 | 16 | −15.89379 | 0.041 | 0.0000 |
| VASP | r2scan+rvv10 | 600 | Mg1O1 | 9.173 | 47 | −15.89402 | 0.042 | 0.0000 |
| VASP | r2scan+rvv10 (spin) | 500 | Ba2Br2F2 | 25.496 | 9 | −107.28582 |  | 0.0437 |
| VASP | r2scan+rvv10 | 600 | Ba2Br2F2 | 24.990 | 9 | −107.31093 | 0.011 | 0.0059 |
| VASP | r2scan+rvv10 | 600 | Ba2Br2F2 | 24.990 | 24 | −107.31145 | −0.013 | 0.0067 |
| VASP | r2scan+rvv10 (spin) | 500 | Pb12Br8O8 | 26.248 | 6 | −852.57243 |  | 0.0310 |
| VASP | r2scan+rvv10 | 600 | Pb12Br8O8 | 25.278 | 3 | −852.62087 | 0.001 | 0.0035 |
| VASP | r2scan+rvv10 | 600 | Pb12Br8O8 | 25.278 | 12 | −852.67798 | −0.047 | 0.0152 |
